# Excerpts of the magnetic runs: Ta4Se3O19 (part 1 of 2)

These runs are our DFT code's, and start from VASP's structure. Unless another functional is named they are based on r²SCAN, with a Hubbard U where the polymorph has one.

The nominal charges in Ta4Se3O19 are Ta +5, Se +6 and O -2.

Starting structure, polymorph S10, as r²SCAN+rVV10 relaxed it
atoms  volume (Å³ an atom)
52     14.197

The state that goes on, after relaxation of the cell and atoms in r²SCAN+D4, polymorph S10
state    atoms  volume (Å³ an atom)  space group  E (eV)         gap (eV)  moments (μB)
start 1  52     14.302               P1           -134032.76535  2.926     O |m| 0.00 to 0.57

The primitive cell to which the supercells and wavevectors below refer, and its spins, polymorph S10
a =   7.4592   0.0026  -0.0005  (Å; length 7.459)
b =  -0.0831   9.9764  -0.0134  (Å; length 9.977)
c =  -0.0309  -0.4467   9.9946  (Å; length 10.005)
element  fractional position   moment (μB)
O        0.2253 0.7903 0.7126  +0.56
O        0.7368 0.3338 0.2475  +0.57

Collinear spin orders in r²SCAN, polymorph S10, with each oxygen molecule as one spin at its centre: the lowest 14 of 22, each against parallel spins in its own supercell (rows of the matrix on the primitive cell)
supercell    spins  above parallel (meV a primitive cell)  gap (eV)
100/010/001  ud     -0.038                                 2.93
100/011/002  uddu   -0.037                                 2.93
100/010/002  uddu   -0.035                                 2.93
100/020/001  uddu   -0.034                                 2.93
101/011/002  uudd   -0.027                                 2.93
110/020/001  uudd   -0.027                                 2.93
101/010/002  uudd   -0.027                                 2.93
200/010/001  uudd   -0.026                                 2.93
200/010/001  uddu   -0.024                                 2.93
101/010/002  uddu   -0.023                                 2.93
110/020/001  uddu   -0.022                                 2.93
101/011/002  uddu   -0.022                                 2.93
110/020/001  uuud   -0.020                                 2.93
101/010/002  uuud   -0.020                                 2.93

The order that is called the lowest from here on, polymorph S10
ud in 100/010/001

Heisenberg fit, E = −Σ J s·s′ over pairs of unit spins within 11.63 Å, polymorph S10: 22 orders, rms energy 0.024 meV, rms miss of an order that is left out 0.001 meV
pair  distance (Å)  pairs a cell  J (meV)  error (meV)
O–O   7.27–7.27     1             -0.009   0.000
O–O   7.46–7.46     2             -0.001   0.000
O–O   7.49–7.49     1             -0.007   0.000
O–O   8.01–8.01     1             0.000    0.000
O–O   8.14–8.14     1             0.000    0.000
O–O   8.18–8.18     1             -0.000   0.000
O–O   8.27–8.27     2             -0.001   0.000
O–O   8.36–8.37     1             -0.001   0.000
O–O   9.98–9.98     2             -0.000   0.000
O–O   10.00–10.00   2             -0.000   0.000

Our DFT code, HSE06, polymorph S10, the lowest order, run in supercell 100/010/002
Crystal: 104 atoms, lattice volume = 1487.444 Å³
Magnetization: 0.0000 μB (428.0000 up, 428.0000 down)
Absolute magnetization: 8.3144 μB (∫|ρ↑−ρ↓|, with the PAW one-centre terms)
E sigma→0 (E₀):  -267672.076486 eV

Our DFT code, HSE06, polymorph S10, a rival (uddu in 100/010/002), run in supercell 100/010/002
Crystal: 104 atoms, lattice volume = 1487.444 Å³
Magnetization: 0.0000 μB (428.0000 up, 428.0000 down)
Absolute magnetization: 8.3163 μB (∫|ρ↑−ρ↓|, with the PAW one-centre terms)
E sigma→0 (E₀):  -267672.076480 eV

That rival above the lowest order, polymorph S10. It is the closest among the orders that fit one supercell with the lowest, kept their moments before the hybrid and differ from it in the fitted pairs' alignments. The hybrid's difference is rounded to a hundredth of a meV
functional  meV a primitive cell
r²SCAN      0.004
HSE06       0.000
other orders that lie below that rival in r²SCAN and weren't run in HSE06: 1, the nearest within 0.001 meV of the lowest

No Monte Carlo for polymorph S10, as the fit doesn't determine the couplings: the orders' rms energy is under a tenth of a meV
range of the orders' energies, a spin, over k_B (K): 0.223

The lowest order after its own relaxation in r²SCAN+D4, polymorph S10
state         atoms  volume (Å³ an atom)  space group  E (eV)         gap (eV)  moments (μB)
lowest order  52     14.302               P1           -134032.76538  2.927     O |m| 0.00 to 0.57


Our DFT code, the lowest of the runs with spin–orbit coupling, polymorph S10. Fully relativistic potentials give this energy a zero of its own
Magnetization: |M| = 0.0000 μB,  M = (-0.0000, +0.0000, -0.0000) μB
E sigma→0 (E₀):  -133817.147175 eV

Our DFT code, high-frequency dielectric tensor by linear response in HSE06, polymorph S10, and the hybrid's share of exact exchange
  3.835    0.008    0.020
  0.008    3.449   -0.062
  0.020   -0.062    3.457
3 / trace = 3 / 10.741 = 0.279
Our DFT code warned that the k-mesh looks too coarse for this response.

On the structure relaxed in r2SCAN+EpsX+D4, polymorph S10 (52 atoms, P1, 14.053 Å³ an atom). The gaps are between the points of a coarse k-mesh, and so are upper limits
method and order                E (eV)         gap (eV)  net moment (μB)  moments (μB)
r2SCAN+EpsX+D4, lowest order    -133971.78272  5.979     0.0              O |m| 0.00 to 0.57
r2SCAN+EpsX+D4, parallel spins  -133971.78271  5.979     4.0              O |m| 0.00 to 0.57
HSE06+D4, lowest order          -133842.83533  4.243     2.0              O |m| 0.00 to 0.54
runs in which some moments turned over or changed size, to under a third, and which so ended in another state than they started in: the third row
runs in which an O₂ molecule lost its spin, a fault of convergence that leaves the energy too high and can make the gap far too small: the third row

The lowest order's own cell after that relaxation, and its moments over 0.3 μB, polymorph S10
a =   7.4113   0.0013  -0.0017  (Å; length 7.411)
b =  -0.0844   9.9213  -0.0084  (Å; length 9.922)
c =  -0.0322  -0.4393   9.9389  (Å; length 9.949)
element  fractional position   moment (μB)
O        0.2262 0.7899 0.7115  +0.56
O        0.7414 0.3324 0.2502  -0.57
O        0.7543 0.2489 0.3308  -0.57
O        0.2226 0.7083 0.7939  +0.56

Starting structure, polymorph S11, as r²SCAN+rVV10 relaxed it
atoms  volume (Å³ an atom)
52     13.788

The state that goes on, after relaxation of the cell and atoms in r²SCAN+D4, polymorph S11
state    atoms  volume (Å³ an atom)  space group  E (eV)         gap (eV)  moments (μB)
start 1  52     13.848               P1           -134032.67363  2.772     O |m| 0.00 to 0.57

The primitive cell to which the supercells and wavevectors below refer, and its spins, polymorph S11
a =   7.7771  -0.0027   0.0001  (Å; length 7.777)
b =  -0.0827   9.6387   0.0149  (Å; length 9.639)
c =  -0.0660  -0.9756   9.6049  (Å; length 9.655)
element  fractional position   moment (μB)
O        0.2536 0.8420 0.7448  +0.56
O        0.7515 0.3332 0.3084  +0.57

Collinear spin orders in r²SCAN, polymorph S11, with each oxygen molecule as one spin at its centre: the lowest 14 of 18, each against parallel spins in its own supercell (rows of the matrix on the primitive cell)
supercell    spins  above parallel (meV a primitive cell)  gap (eV)
100/010/002  uddu   -0.037                                 2.78
100/010/001  ud     -0.034                                 2.77
101/011/002  uudd   -0.030                                 2.79
200/010/001  uudd   -0.028                                 2.79
101/010/002  uudd   -0.027                                 2.79
101/010/002  uddu   -0.022                                 2.79
200/010/001  uddu   -0.020                                 2.79
101/010/002  uuud   -0.019                                 2.78
101/011/002  uuud   -0.019                                 2.78
200/010/001  uuud   -0.019                                 2.77
100/020/001  uddu   -0.019                                 2.78
101/011/002  uddu   -0.018                                 2.79
100/010/002  uuud   -0.018                                 2.78
100/011/002  uddu   -0.018                                 2.79

The order that is called the lowest from here on, polymorph S11
ud in 100/010/001
It lies 0.003 meV a primitive cell above uddu in 100/010/002, and is taken because a near-tie goes to the earlier supercell in a fixed list, and to parallel spins.

Heisenberg fit, E = −Σ J s·s′ over pairs of unit spins within 11.86 Å, polymorph S11: 18 orders, rms energy 0.022 meV, rms miss of an order that is left out 0.005 meV
pair  distance (Å)  pairs a cell  J (meV)  error (meV)
O–O   7.41–7.41     1             -0.006   0.001
O–O   7.49–7.49     1             -0.003   0.001
O–O   7.65–7.65     1             0.001    0.001
O–O   7.72–7.73     3             -0.003   0.000
O–O   7.78–7.78     2             -0.002   0.000
O–O   8.56–8.57     2             0.000    0.001
O–O   9.64–9.65     4             -0.000   0.000




No Monte Carlo for polymorph S11, as the fit doesn't determine the couplings: the orders' rms energy is under a tenth of a meV
range of the orders' energies, a spin, over k_B (K): 0.215

The lowest order after its own relaxation in r²SCAN+D4, polymorph S11
state         atoms  volume (Å³ an atom)  space group  E (eV)         gap (eV)  moments (μB)
lowest order  52     13.848               P1           -134032.67367  2.775     O |m| 0.00 to 0.57


Our DFT code, the lowest of the runs with spin–orbit coupling, polymorph S11. Fully relativistic potentials give this energy a zero of its own
Magnetization: |M| = 0.0000 μB,  M = (+0.0000, +0.0000, -0.0000) μB
E sigma→0 (E₀):  -133816.955948 eV

Our DFT code, high-frequency dielectric tensor by linear response in HSE06, polymorph S11, and the hybrid's share of exact exchange
  3.727   -0.002    0.006
 -0.002    3.645    0.040
  0.006    0.040    3.627
3 / trace = 3 / 11.000 = 0.273
Our DFT code warned that the k-mesh looks too coarse for this response.

On the structure relaxed in r2SCAN+EpsX+D4, polymorph S11 (52 atoms, P1, 13.585 Å³ an atom). The gaps are between the points of a coarse k-mesh, and so are upper limits
method and order                E (eV)         gap (eV)  net moment (μB)  moments (μB)
r2SCAN+EpsX+D4, lowest order    -133973.00694  5.855     0.0              O |m| 0.00 to 0.57
r2SCAN+EpsX+D4, parallel spins  -133973.00692  5.854     4.0              O |m| 0.00 to 0.57
HSE06+D4, lowest order          -133843.15824  4.297     0.0              O |m| 0.00 to 0.55

The lowest order's own cell after that relaxation, and its moments over 0.3 μB, polymorph S11
a =   7.7294  -0.0024  -0.0014  (Å; length 7.729)
b =  -0.0818   9.5791   0.0101  (Å; length 9.579)
c =  -0.0674  -0.9743   9.5398  (Å; length 9.590)
element  fractional position   moment (μB)
O        0.2557 0.8405 0.7460  +0.56
O        0.7531 0.3346 0.3071  -0.56
O        0.7588 0.2258 0.3547  -0.56
O        0.2573 0.7581 0.8296  +0.57

Starting structure, polymorph S19, as r²SCAN+rVV10 relaxed it
atoms  volume (Å³ an atom)
52     13.943

The state that goes on, after relaxation of the cell and atoms in r²SCAN+D4, polymorph S19
state    atoms  volume (Å³ an atom)  space group  E (eV)         gap (eV)  moments (μB)
start 1  52     14.013               P1           -134032.53644  2.855     O |m| 0.00 to 0.57

The primitive cell to which the supercells and wavevectors below refer, and its spins, polymorph S19
a =   7.6844   0.0004   0.0015  (Å; length 7.684)
b =  -0.0620   9.7566   0.0111  (Å; length 9.757)
c =  -0.0720  -0.9620   9.7180  (Å; length 9.766)
element  fractional position   moment (μB)
O        0.7564 0.2718 0.1843  +0.56
O        0.2430 0.7603 0.6721  +0.57

Collinear spin orders in r²SCAN, polymorph S19, with each oxygen molecule as one spin at its centre: the lowest 14 of 16, each against parallel spins in its own supercell (rows of the matrix on the primitive cell)
supercell    spins  above parallel (meV a primitive cell)  gap (eV)
100/010/001  ud     -0.094                                 2.86
100/011/002  uddu   -0.093                                 2.86
100/010/002  uddu   -0.086                                 2.87
101/010/002  uudd   -0.085                                 2.87
200/010/001  uudd   -0.084                                 2.87
101/011/002  uudd   -0.081                                 2.87
101/011/002  uuud   -0.048                                 2.86
101/010/002  uuud   -0.048                                 2.86
200/010/001  uuud   -0.048                                 2.86
100/010/002  uuud   -0.047                                 2.86
100/011/002  uuud   -0.047                                 2.86
101/011/002  uddu   -0.024                                 2.87
200/010/001  uddu   -0.022                                 2.87
101/010/002  uddu   -0.020                                 2.87

The order that is called the lowest from here on, polymorph S19
ud in 100/010/001

Heisenberg fit, E = −Σ J s·s′ over pairs of unit spins within 11.8 Å, polymorph S19: 16 orders, rms energy 0.060 meV, rms miss of an order that is left out 0.001 meV
pair  distance (Å)  pairs a cell  J (meV)  error (meV)
O–O   7.37–7.37     1             -0.037   0.000
O–O   7.54–7.54     1             -0.006   0.000
O–O   7.68–7.68     2             -0.001   0.000
O–O   7.73–7.73     1             -0.001   0.000
O–O   7.76–7.76     1             -0.003   0.000
O–O   8.14–8.15     2             -0.000   0.000
O–O   8.23–8.24     2             0.000    0.000
O–O   9.76–9.77     4             -0.000   0.000




No Monte Carlo for polymorph S19, as the fit doesn't determine the couplings: the orders' rms energy is under a tenth of a meV
range of the orders' energies, a spin, over k_B (K): 0.544

The lowest order after its own relaxation in r²SCAN+D4, polymorph S19
state         atoms  volume (Å³ an atom)  space group  E (eV)         gap (eV)  moments (μB)
lowest order  52     14.013               P1           -134032.53653  2.857     O |m| 0.00 to 0.57


Our DFT code, the lowest of the runs with spin–orbit coupling, polymorph S19. Fully relativistic potentials give this energy a zero of its own
Magnetization: |M| = 0.0001 μB,  M = (-0.0001, +0.0000, +0.0000) μB
E sigma→0 (E₀):  -133816.849136 eV

Our DFT code, high-frequency dielectric tensor by linear response in HSE06, polymorph S19, and the hybrid's share of exact exchange
  3.721    0.001    0.001
  0.001    3.592    0.044
  0.001    0.044    3.604
3 / trace = 3 / 10.917 = 0.275
Our DFT code warned that the k-mesh looks too coarse for this response.

On the structure relaxed in r2SCAN+EpsX+D4, polymorph S19 (52 atoms, P1, 13.723 Å³ an atom). The gaps are between the points of a coarse k-mesh, and so are upper limits
method and order                E (eV)         gap (eV)  net moment (μB)  moments (μB)
r2SCAN+EpsX+D4, lowest order    -133972.40253  5.768     0.0              O |m| 0.00 to 0.57
r2SCAN+EpsX+D4, parallel spins  -133972.4025   5.766     4.0              O |m| 0.00 to 0.57
HSE06+D4, lowest order          -133843.02181  4.274     0.0              O |m| 0.00 to 0.55

The lowest order's own cell after that relaxation, and its moments over 0.3 μB, polymorph S19
a =   7.6298   0.0004  -0.0051  (Å; length 7.630)
b =  -0.0615   9.6846   0.0029  (Å; length 9.685)
c =  -0.0799  -0.9631   9.6571  (Å; length 9.705)
element  fractional position   moment (μB)
O        0.7540 0.2756 0.1799  +0.55
O        0.2532 0.7200 0.6781  -0.56
O        0.2345 0.6728 0.7847  -0.57
O        0.7537 0.1948 0.2631  +0.57

Starting structure, polymorph S2, as r²SCAN+rVV10 relaxed it
atoms  volume (Å³ an atom)
52     13.739

The state that goes on, after relaxation of the cell and atoms in r²SCAN+D4, polymorph S2
state    atoms  volume (Å³ an atom)  space group  E (eV)         gap (eV)  moments (μB)
start 1  52     13.808               P1           -134033.29011  2.555     O |m| 0.00 to 0.57

The primitive cell to which the supercells and wavevectors below refer, and its spins, polymorph S2
a =   7.1666  -0.0002   0.0079  (Å; length 7.167)
b =   1.6922   9.5728   0.0072  (Å; length 9.721)
c =   1.1885   2.2230  10.4682  (Å; length 10.767)
element  fractional position   moment (μB)
O        0.7852 0.4263 0.1595  +0.57
O        0.4114 0.0588 0.7010  +0.56

Collinear spin orders in r²SCAN, polymorph S2, with each oxygen molecule as one spin at its centre: the lowest 14 of 19, each against parallel spins in its own supercell (rows of the matrix on the primitive cell)
supercell    spins  above parallel (meV a primitive cell)  gap (eV)
100/020/001  uddu   -0.023                                 2.56
100/010/002  uddu   -0.016                                 2.56
100/010/001  ud     -0.016                                 2.56
100/011/002  uddu   -0.013                                 2.56
100/011/002  uuud   -0.009                                 2.56
100/010/002  uuud   -0.008                                 2.55
100/011/002  uudd   -0.007                                 2.56
100/010/002  uudd   0.000                                  2.55
100/020/001  uudd   0.003                                  2.56
101/010/002  uddu   0.015                                  2.56
101/011/002  uddu   0.018                                  2.56
110/020/001  uddu   0.021                                  2.56
200/010/001  uddu   0.022                                  2.56
101/010/002  uuud   0.028                                  2.56

The order that is called the lowest from here on, polymorph S2
ud in 100/010/001
It lies 0.007 meV a primitive cell above uddu in 100/020/001, and is taken because a near-tie goes to the earlier supercell in a fixed list, and to parallel spins.

Heisenberg fit, E = −Σ J s·s′ over pairs of unit spins within 10.75 Å, polymorph S2: 19 orders, rms energy 0.023 meV, rms miss of an order that is left out 0.011 meV
pair  distance (Å)  pairs a cell  J (meV)         error (meV)
O–O   6.72–6.72     1             -0.008          0.002
O–O   7.15–7.17     3             0.007           0.001
O–O   7.41–7.41     1             0.000           0.002
O–O   8.16–8.16     1             not determined
O–O   8.25–8.25     1             not determined
O–O   8.31–8.31     1             not determined
O–O   8.74–8.74     1             not determined
O–O   9.72–9.72     2             not determined
O–O   10.04–10.04   1             not determined

Our DFT code, HSE06, polymorph S2, the lowest order, run in supercell 100/010/001
Crystal: 52 atoms, lattice volume = 717.990 Å³
Magnetization: 0.0000 μB (214.0000 up, 214.0000 down)
Absolute magnetization: 4.1643 μB (∫|ρ↑−ρ↓|, with the PAW one-centre terms)
E sigma→0 (E₀):  -133836.141001 eV

Our DFT code, HSE06, polymorph S2, a rival (uu in 100/010/001), run in supercell 100/010/001
Crystal: 52 atoms, lattice volume = 717.990 Å³
Magnetization: 4.0000 μB (216.0000 up, 212.0000 down)
Absolute magnetization: 4.1681 μB (∫|ρ↑−ρ↓|, with the PAW one-centre terms)
E sigma→0 (E₀):  -133836.140999 eV

That rival above the lowest order, polymorph S2. It is the closest among the orders that fit one supercell with the lowest, kept their moments before the hybrid and differ from it in the fitted pairs' alignments. The hybrid's difference is rounded to a hundredth of a meV
functional  meV a primitive cell
r²SCAN      0.016
HSE06       0.000
other orders that lie below that rival in r²SCAN and weren't run in HSE06: 6, the nearest within 0.000 meV of the lowest

No Monte Carlo for polymorph S2, as the fit doesn't determine the couplings: the orders' rms energy is under a tenth of a meV
range of the orders' energies, a spin, over k_B (K): 0.381

The lowest order after its own relaxation in r²SCAN+D4, polymorph S2
state         atoms  volume (Å³ an atom)  space group  E (eV)         gap (eV)  moments (μB)
lowest order  52     13.808               P1           -134033.29013  2.558     O |m| 0.00 to 0.57


Our DFT code, the lowest of the runs with spin–orbit coupling, polymorph S2. Fully relativistic potentials give this energy a zero of its own
Magnetization: |M| = 0.0004 μB,  M = (-0.0000, -0.0003, -0.0002) μB
E sigma→0 (E₀):  -133817.566269 eV

Our DFT code, high-frequency dielectric tensor by linear response in HSE06, polymorph S2, and the hybrid's share of exact exchange
  3.697    0.116    0.109
  0.116    3.805    0.110
  0.109    0.110    3.688
3 / trace = 3 / 11.190 = 0.268
Our DFT code warned that the k-mesh looks too coarse for this response.

On the structure relaxed in r2SCAN+EpsX+D4, polymorph S2 (52 atoms, P1, 13.561 Å³ an atom). The gaps are between the points of a coarse k-mesh, and so are upper limits
method and order                E (eV)         gap (eV)  net moment (μB)  moments (μB)
r2SCAN+EpsX+D4, lowest order    -133974.68342  5.652     0.0              O |m| 0.00 to 0.57
r2SCAN+EpsX+D4, parallel spins  -133974.68342  5.639     4.0              O |m| 0.00 to 0.57
HSE06+D4, lowest order          -133843.61694  4.309     0.0              O |m| 0.00 to 0.55

The lowest order's own cell after that relaxation, and its moments over 0.3 μB, polymorph S2
a =   7.1222  -0.0035   0.0078  (Å; length 7.122)
b =   1.6773   9.5167   0.0027  (Å; length 9.663)
c =   1.1801   2.2047  10.4046  (Å; length 10.701)
element  fractional position   moment (μB)
O        0.7842 0.4257 0.1567  +0.57
O        0.8158 0.5194 0.2021  +0.56
O        0.4127 0.0592 0.6999  -0.56
O        0.4415 0.9743 0.6331  -0.57

Starting structure, polymorph S28, as r²SCAN+rVV10 relaxed it
atoms  volume (Å³ an atom)
52     14.205

The state that goes on, after relaxation of the cell and atoms in r²SCAN+D4, polymorph S28
state    atoms  volume (Å³ an atom)  space group  E (eV)         gap (eV)  moments (μB)
start 1  52     14.315               P1           -134032.48421  2.849     O |m| 0.00 to 0.57

The primitive cell to which the supercells and wavevectors below refer, and its spins, polymorph S28
a =   7.5475   0.0047   0.0017  (Å; length 7.547)
b =  -0.1161   9.7775  -0.0213  (Å; length 9.778)
c =  -0.0604  -0.4797  10.0878  (Å; length 10.099)
element  fractional position   moment (μB)
O        0.2236 0.8038 0.7114  +0.56
O        0.7419 0.3342 0.2621  +0.57

Collinear spin orders in r²SCAN, polymorph S28, with each oxygen molecule as one spin at its centre: the lowest 14 of 22, each against parallel spins in its own supercell (rows of the matrix on the primitive cell)
supercell    spins  above parallel (meV a primitive cell)  gap (eV)
100/010/001  ud     -0.027                                 2.85
100/011/002  uddu   -0.025                                 2.85
100/010/002  uddu   -0.024                                 2.85
110/020/001  uudd   -0.024                                 2.86
101/011/002  uudd   -0.023                                 2.86
100/020/001  uddu   -0.022                                 2.85
200/010/001  uudd   -0.021                                 2.86
101/010/002  uudd   -0.020                                 2.86
101/010/002  uuud   -0.015                                 2.85
110/020/001  uuud   -0.015                                 2.85
200/010/001  uuud   -0.015                                 2.85
101/011/002  uuud   -0.015                                 2.85
100/020/001  uuud   -0.013                                 2.85
100/011/002  uuud   -0.013                                 2.85

The order that is called the lowest from here on, polymorph S28
ud in 100/010/001

Heisenberg fit, E = −Σ J s·s′ over pairs of unit spins within 11.7 Å, polymorph S28: 22 orders, rms energy 0.017 meV, rms miss of an order that is left out 0.003 meV
pair  distance (Å)  pairs a cell  J (meV)  error (meV)
O–O   7.31–7.31     1             -0.008   0.001
O–O   7.54–7.55     3             -0.001   0.000
O–O   7.96–7.96     1             -0.000   0.001
O–O   8.06–8.06     1             -0.001   0.001
O–O   8.20–8.21     2             -0.001   0.000
O–O   8.25–8.25     1             -0.001   0.001
O–O   8.35–8.35     1             0.000    0.001
O–O   9.78–9.78     2             -0.000   0.000
O–O   10.10–10.10   2             -0.000   0.000

Our DFT code, HSE06, polymorph S28, the lowest order, run in supercell 100/010/002
Crystal: 104 atoms, lattice volume = 1488.737 Å³
Magnetization: 0.0000 μB (428.0000 up, 428.0000 down)
Absolute magnetization: 8.3132 μB (∫|ρ↑−ρ↓|, with the PAW one-centre terms)
E sigma→0 (E₀):  -267671.507758 eV
